# A search for the first decomposition for F1-4: Cs5NaSb2O8

Its self-consistent runs, the preliminary ones and those for corrections included. Energies and band edges depend on the cutoff and k-points, and different programs and functionals share no zero
| Program | Functional | Cutoff (eV) | Cell | Å³/atom | k-points | Energy (eV) | Pressure (GPa) | Largest force (eV/Å) |
| --- | --- | --- | --- | --- | --- | --- | --- | --- |
| VASP | r2scan+rvv10 (spin) | 500 | Cs12Sb4O16 | 25.550 | 5 | −564.87356 |  | 0.0951 |
| VASP | r2scan+rvv10 | 600 | Cs12Sb4O16 | 24.922 | 3 | −564.91133 | −0.054 | 0.0094 |
| VASP | r2scan+rvv10 | 600 | Cs12Sb4O16 | 24.922 | 12 | −564.92032 | −0.058 | 0.0087 |
| VASP | r2scan+rvv10 (spin) | 500 | Na6Sb2O8 | 12.112 | 14 | −146.60357 |  | 0.0642 |
| VASP | r2scan+rvv10 | 600 | Na6Sb2O8 | 11.930 | 8 | −146.61776 | −0.022 | 0.0168 |
| VASP | r2scan+rvv10 | 600 | Na6Sb2O8 | 11.930 | 40 | −146.62027 | −0.018 | 0.0121 |
| VASP | r2scan+rvv10 (spin) | 500 | Cs10O4 | 47.396 | 4 | −299.41727 |  | 0.1733 |
| VASP | r2scan+rvv10 | 600 | Cs10O4 | 46.539 | 4 | −299.46649 | 0.007 | 0.0116 |
| VASP | r2scan+rvv10 | 600 | Cs10O4 | 46.539 | 13 | −299.38911 | 0.004 | 0.0110 |
| VASP | r2scan+rvv10 | 600 | Cs10O4 | 46.539 | 24 | −299.41447 | 0.002 | 0.0144 |
| VASP | r2scan+rvv10 (spin) | 500 | Cs2O2 | 26.209 | 12 | −68.90660 |  | 0.0874 |
| VASP | r2scan+rvv10 | 600 | Cs2O2 | 25.511 | 11 | −68.91439 | −0.005 | 0.0052 |
| VASP | r2scan+rvv10 | 600 | Cs2O2 | 25.511 | 42 | −68.91412 | −0.006 | 0.0038 |
| VASP | r2scan+rvv10 (spin) | 500 | Cs2O1 | 33.024 | 8 | −61.83987 |  | 0.0412 |
| VASP | r2scan+rvv10 | 600 | Cs2O1 | 32.076 | 8 | −61.83168 | 0.018 | 0.0028 |
| VASP | r2scan+rvv10 | 600 | Cs2O1 | 32.076 | 28 | −61.84299 | −0.005 | 0.0062 |
| VASP | r2scan+rvv10 (spin) | 500 | Cs2O1 | 33.530 | 12 | −61.82705 |  | 0.0213 |
| VASP | r2scan+rvv10 | 600 | Cs2O1 | 32.863 | 7 | −61.82516 | 0.040 | 0.0202 |
| VASP | r2scan+rvv10 | 600 | Cs2O1 | 32.863 | 31 | −61.82869 | −0.039 | 0.0265 |
| VASP | r2scan+rvv10 (spin) | 500 | Cs8O4 | 31.174 | 8 | −246.80222 |  | 0.0792 |
| VASP | r2scan+rvv10 | 600 | Cs8O4 | 28.911 | 6 | −246.89514 | 0.038 | 0.0078 |
| VASP | r2scan+rvv10 | 600 | Cs8O4 | 28.916 | 6 | −246.89536 | 0.007 | 0.0010 |
| VASP | r2scan+rvv10 | 600 | Cs8O4 | 28.916 | 20 | −246.89985 | 0.007 | 0.0026 |
| VASP | r2scan+rvv10 (spin) | 500 | Cs8Na4Sb12O36 | 15.364 | 4 | −842.33531 |  | 0.0736 |
| VASP | r2scan+rvv10 | 600 | Cs8Na4Sb12O36 | 15.153 | 2 | −842.37793 | 0.029 | 0.0109 |
| VASP | r2scan+rvv10 | 600 | Cs8Na4Sb12O36 | 15.153 | 4 | −842.39446 | 0.076 | 0.0135 |
| VASP | r2scan+rvv10 (spin) | 500 | Na2Sb2O6 | 13.012 | 10 | −110.12953 |  | 0.0407 |
| VASP | r2scan+rvv10 | 600 | Na2Sb2O6 | 12.789 | 5 | −110.14362 | −0.093 | 0.0133 |
| VASP | r2scan+rvv10 | 600 | Na2Sb2O6 | 12.789 | 35 | −110.14468 | −0.091 | 0.0143 |
